# Thermodynamic integration for F1-1: Cs8Na8LiGaCuAgCl20

Its self-consistent runs, the preliminary ones and those for corrections included. Energies and band edges depend on the cutoff and k-points, and different programs and functionals share no zero
| Program | Functional | Cutoff (eV) | Cell | Å³/atom | k-points | Energy (eV) | Pressure (GPa) | Largest force (eV/Å) |
| --- | --- | --- | --- | --- | --- | --- | --- | --- |
| VASP | r2scan+rvv10 | 600 | Cs8Na8Li1Ag1Cu1Ga1Cl20 | 28.970 | 7 | −474.21923 | 0.061 | 0.0298 |
| VASP | r2scan+rvv10 | 600 | Cs16Na16Li2Ag2Cu2Ga2Cl40 | 46.537 | 2 | −917.88394 | −0.701 | 2.3266 |
| VASP | r2scan+rvv10 | 600 | Cs8Na8Li1Ag1Cu1Ga1Cl20 | 41.695 | 3 | −460.19690 | −0.511 | 3.3678 |
| VASP | r2scan+rvv10 | 600 | Cs16Na16Li2Ag2Cu2Ga2Cl40 | 30.396 | 2 | −944.81068 | −0.308 | 1.1548 |
| VASP | r2scan+rvv10 | 600 | Cs16Na16Li2Ag2Cu2Ga2Cl40 | 33.070 | 2 | −933.23325 | 0.212 | 2.6111 |
| VASP | r2scan+rvv10 | 600 | Cs16Na16Li2Ag2Cu2Ga2Cl40 | 40.438 | 2 | −920.35108 | −0.732 | 2.0253 |
| VASP | r2scan+rvv10 | 600 | Cs8Na8Li1Ag1Cu1Ga1Cl20 | 40.388 | 3 | −460.57282 | −0.086 | 2.8761 |
| VASP | r2scan+rvv10 | 600 | Cs16Na16Li2Ag2Cu2Ga2Cl40 | 33.021 | 2 | −937.63215 | −0.496 | 2.0479 |
| VASP | r2scan+rvv10 | 600 | Cs16Na16Li2Ag2Cu2Ga2Cl40 | 40.848 | 2 | −923.05232 | 0.183 | 2.6566 |
| VASP | r2scan+rvv10 | 600 | Cs16Na16Li2Ag2Cu2Ga2Cl40 | 33.337 | 2 | −936.82916 | −0.287 | 1.4920 |
| VASP | r2scan+rvv10 | 600 | Cs8Na8Li1Ag1Cu1Ga1Cl20 | 30.719 | 3 | −471.88245 | −0.286 | 0.9748 |
| VASP | r2scan+rvv10 | 600 | Cs16Na16Li2Ag2Cu2Ga2Cl40 | 31.561 | 2 | −941.12565 | −0.262 | 1.5224 |
| VASP | r2scan+rvv10 | 600 | Cs16Na16Li2Ag2Cu2Ga2Cl40 | 41.501 | 2 | −922.48977 | −0.227 | 3.9032 |
